# Excerpts of the magnetic runs: Ca3Cr2Ga2O3F18 (part 3 of 3)

These runs are our DFT code's, and start from VASP's structure. Unless another functional is named they are based on r²SCAN, with a Hubbard U where the polymorph has one.

The nominal charges in Ca3Cr2Ga2O3F18 are Ca +2, Cr +6, Ga +3, O -2 and F -1.






The lowest order after its own relaxation in r²SCAN+U+D4, polymorph S41
state         atoms  volume (Å³ an atom)  space group  E (eV)        gap (eV)  moments (μB)
lowest order  56     13.747               P1           -72224.54594  0.572     O +0.56,+0.58,-0.41,+0.54,+0.59,-0.86 Cr +2.38,+1.08,+2.40,+1.59



Our DFT code, the lowest of the runs with spin–orbit coupling, polymorph S41. Fully relativistic potentials give this energy a zero of its own.
  R²SCAN+U gives a shell that isn't half full too little orbital moment, in an f shell by several times, so its orbital and total
  moments here are unreliable
Magnetization: |M| = 11.9970 μB,  M = (-8.0889, -3.6287, +8.0827) μB
E sigma→0 (E₀):  -72202.542186 eV
--- Hubbard shell moments (per corrected site; Tr N in electrons; μ in μ_B) ---
  shell 0 (Cr): Tr N=3.9457  μ_S=(-1.8962, -0.8508, +1.8948)  μ_L=(+0.0188, +0.0083, -0.0194)  μ=(-1.8773, -0.8425, +1.8754)
  shell 1 (Cr): Tr N=4.0258  μ_S=(-1.0145, -0.4552, +1.0138)  μ_L=(+0.0089, +0.0030, -0.0109)  μ=(-1.0056, -0.4522, +1.0028)
  shell 2 (Cr): Tr N=3.9357  μ_S=(-1.8960, -0.8507, +1.8947)  μ_L=(+0.0193, +0.0083, -0.0194)  μ=(-1.8767, -0.8424, +1.8752)
  shell 3 (Cr): Tr N=4.0166  μ_S=(-1.4339, -0.6431, +1.4327)  μ_L=(+0.0134, +0.0039, -0.0122)  μ=(-1.4205, -0.6392, +1.4205)

Our DFT code, high-frequency dielectric response in HSE06, polymorph S41
The run left the spins that it started with, so it sets no share of exact exchange, and the final method is HSE06+D4.

On the structure relaxed in HSE06+D4, polymorph S41 (56 atoms, P1, 13.915 Å³ an atom). The gaps are between the points of a coarse k-mesh, and so are upper limits
method and order        E (eV)        gap (eV)  net moment (μB)  moments (μB)
HSE06+D4, lowest order  -72091.64038  2.886     10.0             O +0.55,+0.56,-0.19,-0.01,+0.00,-0.27 Cr +2.36,+0.82,+2.37,+0.90
runs in which some moments turned over or changed size, to under a third, and which so ended in another state than they started in: that relaxation; the first row
runs in which an O₂ molecule lost its spin, a fault of convergence that leaves the energy too high and can make the gap far too small: the first row

The lowest order's own cell after that relaxation, and its moments over 0.3 μB, polymorph S41. Some moments turned over or were lost in that relaxation, so this is no longer the lowest order
a =   6.8985  -0.0024   0.0194  (Å; length 6.898)
b =   2.8880   6.7317  -0.0437  (Å; length 7.325)
c =   2.0243   2.9598  16.7603  (Å; length 17.140)
element  fractional position   moment (μB)
O        0.0059 0.7877 0.6932  +0.55
O        0.9135 0.7204 0.7467  +0.56
O        0.5325 0.7652 0.1658  +0.53
O        0.4163 0.7243 0.2169  +0.57
Cr       0.0301 0.4461 0.9742  +2.36
Cr       0.6140 0.3328 0.7979  +0.82
Cr       0.5473 0.4336 0.4600  +2.37
Cr       0.0681 0.3021 0.2750  +0.90

Starting structure, polymorph S43, from a relaxation in r²SCAN+rVV10 that didn't meet its tolerances
atoms  volume (Å³ an atom)
56     13.380

Our DFT code, linear response in r²SCAN+U, polymorph S43, in a first state, with U in = Cr 4.0 eV, cell repeated 1×1×1
Crystal: 56 atoms, lattice volume = 749.275 Å³
Cr (atom 48 and its equivalents): n₀ = 3.9687, χ₀ = -0.1589 eV⁻¹, χ = -0.1063 eV⁻¹, U = 3.113 eV
Cr (atom 49 and its equivalents): n₀ = 4.0356, χ₀ = -0.4301 eV⁻¹, χ = -0.1274 eV⁻¹, U = 5.523 eV
Cr (atom 50 and its equivalents): n₀ = 3.9598, χ₀ = -0.1604 eV⁻¹, χ = -0.1067 eV⁻¹, U = 3.139 eV
Cr (atom 51 and its equivalents): n₀ = 4.0372, χ₀ = -0.4339 eV⁻¹, χ = -0.1276 eV⁻¹, U = 5.534 eV

Our DFT code, linear response in r²SCAN+U, polymorph S43, in the lowest state of the search below, with U in = Cr 4.33 eV, cell repeated 1×1×1
Crystal: 56 atoms, lattice volume = 749.275 Å³
Cr (atom 48 and its equivalents): n₀ = 3.9596, χ₀ = -0.1568 eV⁻¹, χ = -0.1054 eV⁻¹, U = 3.113 eV
Cr (atom 49 and its equivalents): n₀ = 4.0298, χ₀ = -0.4232 eV⁻¹, χ = -0.1268 eV⁻¹, U = 5.525 eV
Cr (atom 50 and its equivalents): n₀ = 3.9507, χ₀ = -0.1583 eV⁻¹, χ = -0.1058 eV⁻¹, U = 3.139 eV
Cr (atom 51 and its equivalents): n₀ = 4.0315, χ₀ = -0.4255 eV⁻¹, χ = -0.1269 eV⁻¹, U = 5.532 eV

U by element, polymorph S43. The U used comes from the state before the last search, as the mean over that element's sites, and the last column is how far it moves when recalculated in that search's lowest state
element  U used (eV)  from             change (eV)
Cr       4.33         linear response  0.0

Occupation-matrix control in r²SCAN+U, polymorph S43, Cr with 0 electrons on two of the cell's four Cr ions, over which the whole cell's energy is shared, while the others start as they last ended: 1 of 1 starts converged (the shell has 1 high-spin filling), and the lowest 1 are listed. Heights are counted from the state that the search began with, which lies below them all
start           above lowest (eV an ion)  gap (eV)  moments (μB)
↑ none, ↓ none  0.0019                    0.84      O |m| 0.53 to 0.59 Cr |m| 1.20 to 2.37

Occupation-matrix control in r²SCAN+U, polymorph S43, Cr with 1 electrons on two of the cell's four Cr ions, over which the whole cell's energy is shared, while the others start as they last ended: 5 of 5 starts converged, and the lowest 5 end within 1 meV an ion of each other
above lowest (eV an ion)  gap (eV)  moments (μB)
0.0000                    0.84      O |m| 0.52 to 0.59 Cr |m| 1.20 to 2.37

Our DFT code, U-ramping in r²SCAN+U, polymorph S43 (some columns)
ramp step   1: up U = 0.0000 eV  F+E_penalty+E_count = -72233.93428502 eV  (n_scf = 27, accepted)
ramp step   2: up U = 0.2500 eV  F+E_penalty+E_count = -72233.18058484 eV  (n_scf = 13, accepted)
ramp step   3: up U = 0.5000 eV  F+E_penalty+E_count = -72232.42985363 eV  (n_scf = 13, accepted)
ramp step   4: up U = 1.0000 eV  F+E_penalty+E_count = -72230.93739512 eV  (n_scf = 14, accepted)
ramp step   5: up U = 1.5000 eV  F+E_penalty+E_count = -72229.45734082 eV  (n_scf = 14, accepted)
ramp step   6: up U = 2.2500 eV  F+E_penalty+E_count = -72227.26225357 eV  (n_scf = 16, accepted)
ramp step   7: up U = 3.0000 eV  F+E_penalty+E_count = -72225.10057257 eV  (n_scf = 16, accepted)
ramp step   8: up U = 3.7500 eV  F+E_penalty+E_count = -72222.97708785 eV  (n_scf = 16, accepted)
ramp step   9: up U = 4.3300 eV  F+E_penalty+E_count = -72221.36437932 eV  (n_scf = 16, accepted)

The routes to the ground state at that U, polymorph S43. Each is named for its start, which the run is free to leave. The fillings tried have the nominal charge's count of electrons, or one within an electron of it. Where none of them beat the state that the search began with, an element's lowest filling is that state's
route                          E (eV)        gap (eV)  moments (μB)
lowest of all                  -72221.36438  0.841     O +0.55,+0.57,-0.54,+0.54,+0.59,-0.52 Cr +2.35,+1.21,+2.37,+1.20
each element's lowest filling  -72221.36433  0.841     O +0.55,+0.57,-0.53,+0.54,+0.59,-0.52 Cr +2.35,+1.20,+2.37,+1.20
Our code's search              -72221.36438  0.841     O +0.55,+0.57,-0.53,+0.54,+0.59,-0.52 Cr +2.35,+1.21,+2.37,+1.20
U-ramping                      -72221.36438  0.841     O +0.55,+0.57,-0.54,+0.54,+0.59,-0.52 Cr +2.35,+1.21,+2.37,+1.20

The state that goes on, after relaxation of the cell and atoms in r²SCAN+U+D4, polymorph S43
state      atoms  volume (Å³ an atom)  space group  E (eV)        gap (eV)  moments (μB)
filling 1  56     13.662               P1           -72224.54068  0.793     O +0.53,+0.56,-0.86,+0.53,+0.56,-0.86 Cr +2.40,+1.62,+2.40,+1.62

The primitive cell to which the supercells and wavevectors below refer, and its spins, polymorph S43
a =   7.3017   0.0148  -0.0218  (Å; length 7.302)
b =  -2.8505   9.0254  -0.0064  (Å; length 9.465)
c =  -2.7430  -3.8357  11.6162  (Å; length 12.537)
element  fractional position   moment (μB)
O        0.7371 0.4622 0.8178  +0.53
O        0.7369 0.9621 0.3178  +0.53
Cr       0.4322 0.5273 0.4717  +2.40
Cr       0.2901 0.5513 0.1124  +1.62
Cr       0.4322 0.0273 0.9717  +2.40
Cr       0.2900 0.0513 0.6124  +1.62

Collinear spin orders in r²SCAN+U, polymorph S43, with each oxygen molecule as one spin at its centre: the lowest 14 of 32, each against parallel spins in its own supercell (rows of the matrix on the primitive cell)
supercell    spins         above parallel (meV a primitive cell)  gap (eV)
200/010/001  uuuuuudddddd  0.108                                  0.80
100/011/002  uddduuduuudd  0.388                                  0.80
101/011/002  uddduuduuudd  0.446                                  0.80
100/011/002  uuuuuudddddd  2.464                                  0.80
200/010/001  uddduuduuudd  2.772                                  0.80
100/010/001  uddduu        2.817                                  0.80
101/011/002  ududdududuud  8.660                                  0.79
100/010/001  uududu        8.980                                  0.79
200/010/001  uudududdudud  8.987                                  0.79
200/010/001  ududdududuud  10.728                                 0.80
100/010/001  ududdu        10.762                                 0.79
101/011/002  uudududdudud  11.076                                 0.80
100/011/002  uudududdudud  11.097                                 0.79
100/010/001  uuuudd        67.305                                 0.24

The order that is called the lowest from here on, polymorph S43
uuuuuu in 100/010/001

Heisenberg fit, E = −Σ J s·s′ over pairs of unit spins within 7.0 Å, polymorph S43: 32 orders, rms energy 95.576 meV, rms miss of an order that is left out 0.921 meV
pair   distance (Å)  pairs a cell  J (meV)  error (meV)
Cr–Cr  4.47–4.47     2             2.291    0.081
Cr–Cr  5.11–5.11     2             0.119    0.084
Cr–Cr  5.36–5.36     2             0.037    0.085
Cr–Cr  6.28–6.28     2             0.002    0.082
Cr–Cr  6.95–6.95     4             -0.067   0.063
Cr–O   4.22–4.22     2             32.269   0.083
Cr–O   4.32–4.32     2             0.036    0.083
Cr–O   4.70–4.70     2             -0.162   0.089
Cr–O   5.02–5.02     2             0.827    0.086
Cr–O   5.14–5.14     2             0.011    0.083
Cr–O   5.84–5.84     2             0.009    0.083
Cr–O   6.28–6.28     2             0.005    0.086
O–O    6.95–6.95     2             -0.122   0.124

Our DFT code, HSE06, polymorph S43, the lowest order, run in supercell 200/010/001
Crystal: 112 atoms, lattice volume = 1530.106 Å³
Magnetization: 24.0000 μB (468.0000 up, 444.0000 down)
Absolute magnetization: 32.9149 μB (∫|ρ↑−ρ↓|, with the PAW one-centre terms)
E sigma→0 (E₀):  -144170.065288 eV

Our DFT code, HSE06, polymorph S43, a rival (uuuuuudddddd in 200/010/001), run in supercell 200/010/001
Crystal: 112 atoms, lattice volume = 1530.106 Å³
Magnetization: 0.0000 μB (456.0000 up, 456.0000 down)
Absolute magnetization: 32.9142 μB (∫|ρ↑−ρ↓|, with the PAW one-centre terms)
E sigma→0 (E₀):  -144170.065190 eV

That rival above the lowest order, polymorph S43. It is the closest among the orders that fit one supercell with the lowest, kept their moments before the hybrid and differ from it in the fitted pairs' alignments. The hybrid's difference is rounded to a hundredth of a meV
functional  meV a primitive cell
r²SCAN+U    0.108
HSE06       0.050

Classical Monte Carlo on the fitted couplings, without anisotropy, polymorph S43. The order parameter m is the root of the spins' share in their strongest wavevector, and the other columns are the largest cell's. χ is from the net moment's mean square with nothing subtracted, so in a cell with a net moment it grows with the cell
T (K)  m, 576 spins  m, 1152 spins  m, 3456 spins  C (k_B a spin)  χ (μB/T a spin)  net moment / saturation  wavevector
2      0.613         0.677          0.641          1.34            452              0.634                    0 0 0
3.42   0.378         0.305          0.229          0.88            7.55             0.102                    0.083 0 0
4.53   0.267         0.207          0.126          0.89            2.71             0.072                    0.083 0 0
5.61   0.236         0.187          0.106          0.74            1.3              0.054                    0.5 0.125 0
7.44   0.212         0.160          0.100          0.77            0.741            0.046                    0.167 0 0

Peaks in that Monte Carlo, polymorph S43
spins  peak of m's variance (K)  maximum of smoothed C (K)  its height (k_B a spin)
576    2.44                      3.18                       1.14
1152   2.87                      2                          1.56
3456   3.36                      2 (the coldest run)        1.34
peak of m's variance for 8 sets of couplings drawn from the fit's errors, each cooled through half as many temperatures, 576 spins (K): 3.21, 3.73, 3.23, 2.78, 2.77, 3.25, 2.76, 3.95
their standard deviation (K): 0.45
m at the lowest temperature (2 K), from the smallest cell to the largest: 0.613, 0.677, 0.641
the largest cell's strongest wavevector at the 4 temperatures below the peak: 0 0 0 at 3; 0.083 0 0 at 1
its highest m there: 0.641, too low to establish an order with one wavevector

The lowest order after its own relaxation in r²SCAN+U+D4, polymorph S43
state         atoms  volume (Å³ an atom)  space group  E (eV)        gap (eV)  moments (μB)
lowest order  56     13.662               P1           -72224.54068  0.793     O +0.53,+0.56,-0.86,+0.53,+0.56,-0.86 Cr +2.40,+1.62,+2.40,+1.62


Our DFT code, the lowest of the runs with spin–orbit coupling, polymorph S43. Fully relativistic potentials give this energy a zero of its own.
  R²SCAN+U gives a shell that isn't half full too little orbital moment, in an f shell by several times, so its orbital and total
  moments here are unreliable
Magnetization: |M| = 11.9968 μB,  M = (-1.7164, -8.7047, -8.0750) μB
E sigma→0 (E₀):  -72202.530752 eV
--- Hubbard shell moments (per corrected site; Tr N in electrons; μ in μ_B) ---
  shell 0 (Cr): Tr N=3.9339  μ_S=(-0.4021, -2.0402, -1.8926)  μ_L=(+0.0047, +0.0229, +0.0206)  μ=(-0.3973, -2.0172, -1.8720)
  shell 1 (Cr): Tr N=4.0182  μ_S=(-0.3098, -1.5709, -1.4573)  μ_L=(+0.0055, +0.0175, +0.0196)  μ=(-0.3043, -1.5534, -1.4377)
  shell 2 (Cr): Tr N=3.9339  μ_S=(-0.4021, -2.0402, -1.8926)  μ_L=(+0.0047, +0.0229, +0.0206)  μ=(-0.3973, -2.0172, -1.8720)
  shell 3 (Cr): Tr N=4.0182  μ_S=(-0.3098, -1.5706, -1.4571)  μ_L=(+0.0055, +0.0175, +0.0196)  μ=(-0.3043, -1.5531, -1.4375)



Our DFT code, high-frequency dielectric response in HSE06, polymorph S43
The run left the spins that it started with, so it sets no share of exact exchange, and the final method is HSE06+D4.

On the structure relaxed in HSE06+D4, polymorph S43 (56 atoms, P1, 13.756 Å³ an atom). The gaps are between the points of a coarse k-mesh, and so are upper limits
method and order        E (eV)        gap (eV)  net moment (μB)  moments (μB)
HSE06+D4, lowest order  -72091.85306  3.0       12.0             O +0.54,+0.57,-0.26,+0.54,+0.57,-0.26 Cr +2.37,+0.89,+2.37,+0.89
runs in which some moments turned over or changed size, to under a third, and which so ended in another state than they started in: that relaxation

The lowest order's own cell after that relaxation, and its moments over 0.3 μB, polymorph S43. Some moments turned over or were lost in that relaxation, so this is no longer the lowest order
a =   7.3041  -0.0189  -0.0203  (Å; length 7.304)
b =  -2.8931   9.0312   0.0211  (Å; length 9.483)
c =  -2.7237  -3.7837  11.6898  (Å; length 12.585)
element  fractional position   moment (μB)
O        0.7619 0.4867 0.8273  +0.54
O        0.7089 0.4663 0.9074  +0.57
O        0.7619 0.9867 0.3273  +0.54
O        0.7089 0.9663 0.4074  +0.57
Cr       0.4310 0.5243 0.4706  +2.37
Cr       0.2970 0.5561 0.1163  +0.89
Cr       0.4310 0.0243 0.9706  +2.37
Cr       0.2970 0.0561 0.6163  +0.89

Our DFT code, HSE06+D4, polymorph S43: the lowest order once more, with slower mixing and whole bands filled, since none of the final hybrid runs ended in it. It is on the structure that r²SCAN+U+D4 relaxed, at 500 eV and on a 2×2×1 k-mesh
Crystal: 56 atoms, lattice volume = 765.054 Å³
Magnetization: 12.0000 μB (234.0000 up, 222.0000 down)
Absolute magnetization: 16.4569 μB (∫|ρ↑−ρ↓|, with the PAW one-centre terms)
E sigma→0 (E₀):  -72091.159743 eV
gap on that mesh (eV): 2.342
element  moment in r²SCAN+U (μB)  in HSE06 (μB)
O        +0.53                    +0.54
O        +0.56                    +0.57
O        -0.86                    -0.73
O        +0.53                    +0.54
O        +0.56                    +0.57
O        -0.86                    -0.73
Cr       +2.40                    +2.39
Cr       +1.62                    +1.40
Cr       +2.40                    +2.39
Cr       +1.62                    +1.40

Starting structure, polymorph S51, as r²SCAN+rVV10 relaxed it
atoms  volume (Å³ an atom)
28     13.742

Our DFT code, linear response in r²SCAN+U, polymorph S51, in a first state, with U in = Cr 4.0 eV, cell repeated 2×1×1
Crystal: 56 atoms, lattice volume = 769.543 Å³
Cr (atom 24 and its equivalents): n₀ = 3.9760, χ₀ = -0.1592 eV⁻¹, χ = -0.1062 eV⁻¹, U = 3.134 eV
Cr (atom 25 and its equivalents): n₀ = 4.0098, χ₀ = -0.4214 eV⁻¹, χ = -0.1266 eV⁻¹, U = 5.527 eV

Our DFT code, linear response in r²SCAN+U, polymorph S51, in the lowest state of the search below, with U in = Cr 4.33 eV, cell repeated 2×1×1
Crystal: 56 atoms, lattice volume = 769.543 Å³
Cr (atom 24 and its equivalents): n₀ = 3.9669, χ₀ = -0.1572 eV⁻¹, χ = -0.1053 eV⁻¹, U = 3.135 eV
Cr (atom 25 and its equivalents): n₀ = 4.0040, χ₀ = -0.4117 eV⁻¹, χ = -0.1258 eV⁻¹, U = 5.518 eV

U by element, polymorph S51. The U used comes from the state before the last search, as the mean over that element's sites, and the last column is how far it moves when recalculated in that search's lowest state
element  U used (eV)  from             change (eV)
Cr       4.33         linear response  0.0

Occupation-matrix control in r²SCAN+U, polymorph S51, Cr with 0 electrons on one of the cell's two Cr ions, over which the whole cell's energy is shared, while the others start as they last ended: 1 of 1 starts converged (the shell has 1 high-spin filling), and the lowest 1 are listed. Heights are counted from the state that the search began with, which lies below them all
start           above lowest (eV an ion)  gap (eV)  moments (μB)
↑ none, ↓ none  0.0003                    0.51      O |m| 0.56 to 0.58 Cr +2.38,+1.25

Occupation-matrix control in r²SCAN+U, polymorph S51, Cr with 1 electrons on one of the cell's two Cr ions, over which the whole cell's energy is shared, while the others start as they last ended: 5 of 5 starts converged (the shell has 5 high-spin fillings), and the lowest 5 are listed. Heights are counted from the state that the search began with, which lies below them all
start            above lowest (eV an ion)  gap (eV)  moments (μB)
↑ xy, ↓ none     0.0003                    0.51      O |m| 0.56 to 0.58 Cr +2.38,+1.25
↑ yz, ↓ none     0.0003                    0.51      O |m| 0.56 to 0.58 Cr +2.38,+1.25
↑ xz, ↓ none     0.0003                    0.51      O |m| 0.56 to 0.58 Cr +2.38,+1.25
↑ z2, ↓ none     0.0003                    0.51      O |m| 0.56 to 0.58 Cr +2.38,+1.25
↑ x2-y2, ↓ none  1.7583                    0.15      O |m| 0.33 to 0.58 Cr +2.38,+1.12

Our DFT code, U-ramping in r²SCAN+U, polymorph S51 (some columns)
ramp step   1: up U = 0.0000 eV  F+E_penalty+E_count = -36116.88620092 eV  (n_scf = 26, accepted)
ramp step   2: up U = 0.2500 eV  F+E_penalty+E_count = -36116.51082665 eV  (n_scf = 12, accepted)
ramp step   3: up U = 0.5000 eV  F+E_penalty+E_count = -36116.13692869 eV  (n_scf = 12, accepted)
ramp step   4: up U = 1.0000 eV  F+E_penalty+E_count = -36115.39374910 eV  (n_scf = 14, accepted)
ramp step   5: up U = 1.5000 eV  F+E_penalty+E_count = -36114.65711898 eV  (n_scf = 14, accepted)
ramp step   6: up U = 2.2500 eV  F+E_penalty+E_count = -36113.56577332 eV  (n_scf = 15, accepted)
ramp step   7: up U = 3.0000 eV  F+E_penalty+E_count = -36112.49296014 eV  (n_scf = 16, accepted)
ramp step   8: up U = 3.7500 eV  F+E_penalty+E_count = -36111.44136685 eV  (n_scf = 17, accepted)
ramp step   9: up U = 4.3300 eV  F+E_penalty+E_count = -36110.64424795 eV  (n_scf = 17, accepted)

The routes to the ground state at that U, polymorph S51. Each is named for its start, which the run is free to leave. The fillings tried have the nominal charge's count of electrons, or one within an electron of it. Where none of them beat the state that the search began with, an element's lowest filling is that state's
route                          E (eV)        gap (eV)  moments (μB)
lowest of all                  -36110.64451  0.511     O -0.58,+0.56,+0.58 Cr -2.37,+1.25
each element's lowest filling  -36110.64424  0.509     O -0.58,+0.56,+0.58 Cr +2.38,+1.25
Our code's search              -36110.64425  0.511     O -0.58,+0.56,+0.58 Cr +2.38,+1.25
U-ramping                      -36110.64425  0.51      O -0.58,+0.56,+0.58 Cr +2.38,+1.25

The state that goes on, after relaxation of the cell and atoms in r²SCAN+U+D4, polymorph S51
state      atoms  volume (Å³ an atom)  space group  E (eV)        gap (eV)  moments (μB)
filling 1  28     13.836               P1           -36112.25921  0.242     O -1.03,+0.55,+0.58 Cr +2.39,+1.80

The primitive cell to which the supercells and wavevectors below refer, and its spins, polymorph S51
a =   6.0254  -0.0074  -0.0088  (Å; length 6.025)
b =  -2.1307   6.2299  -0.0284  (Å; length 6.584)
c =  -0.2569  -3.4444  10.3424  (Å; length 10.904)
element  fractional position   moment (μB)
O        0.7803 0.1608 0.7190  +0.55
Cr       0.4620 0.5901 0.7274  +2.39
Cr       0.0177 0.3965 0.1474  +1.80

Collinear spin orders in r²SCAN+U, polymorph S51, with each oxygen molecule as one spin at its centre: the lowest 14 of 35, each against parallel spins in its own supercell (rows of the matrix on the primitive cell)
supercell    spins   above parallel (meV a primitive cell)  gap (eV)
100/020/001  ududud  -0.244                                 0.24
100/010/001  udu     -0.146                                 0.24
110/020/001  uddduu  -0.130                                 0.24
200/010/001  uddduu  -0.070                                 0.24
100/011/002  ududud  -0.045                                 0.24
101/011/002  uddduu  0.094                                  0.24
101/010/002  uddduu  0.174                                  0.24
200/010/001  uudddu  0.257                                  0.24
100/020/001  uuuddd  0.410                                  0.24
110/020/001  uudddu  0.529                                  0.24
101/010/002  uudddu  0.733                                  0.24
101/011/002  uuuduu  0.812                                  0.19
100/011/002  uuuddd  0.854                                  0.24
101/011/002  uudddu  0.931                                  0.24

The order that is called the lowest from here on, polymorph S51
ududud in 100/020/001

Heisenberg fit, E = −Σ J s·s′ over pairs of unit spins within 7.0 Å, polymorph S51: 35 orders, rms energy 1.330 meV, rms miss of an order that is left out 0.040 meV
pair   distance (Å)  pairs a cell  J (meV)  error (meV)
Cr–Cr  5.62–5.62     1             0.020    0.006
Cr–Cr  5.81–5.81     1             0.016    0.006
Cr–Cr  6.03–6.03     2             0.034    0.004
Cr–Cr  6.27–6.27     1             0.069    0.005
Cr–Cr  6.40–6.40     1             0.013    0.006
Cr–Cr  6.58–6.58     2             0.030    0.004
Cr–O   3.77–3.77     1             -0.286   0.006
Cr–O   3.81–3.81     1             0.096    0.006
Cr–O   4.21–4.21     1             -0.000   0.006
Cr–O   5.09–5.09     1             0.177    0.007
Cr–O   6.40–6.40     1             0.834    0.006
Cr–O   6.62–6.62     2             0.008    0.004
Cr–O   6.91–6.91     1             0.001    0.006
O–O    6.03–6.03     1             -0.004   0.009
O–O    6.58–6.58     1             -0.004   0.009

Our DFT code, HSE06, polymorph S51, the lowest order, run in supercell 100/020/001
Crystal: 56 atoms, lattice volume = 774.806 Å³
Magnetization: 0.0000 μB (228.0000 up, 228.0000 down)
Absolute magnetization: 17.5863 μB (∫|ρ↑−ρ↓|, with the PAW one-centre terms)
E sigma→0 (E₀):  -72084.703428 eV

Our DFT code, HSE06, polymorph S51, a rival (udu in 100/010/001), run in supercell 100/020/001
Crystal: 56 atoms, lattice volume = 774.806 Å³
Magnetization: 0.0000 μB (228.0000 up, 228.0000 down)
Absolute magnetization: 17.5780 μB (∫|ρ↑−ρ↓|, with the PAW one-centre terms)
E sigma→0 (E₀):  -72084.703272 eV

That rival above the lowest order, polymorph S51. It is the closest among the orders that fit one supercell with the lowest, kept their moments before the hybrid and differ from it in the fitted pairs' alignments. The hybrid's difference is rounded to a hundredth of a meV
functional  meV a primitive cell
r²SCAN+U    0.098
HSE06       0.080

Classical Monte Carlo on the fitted couplings, without anisotropy, polymorph S51. The order parameter m is the root of the spins' share in their strongest wavevector, and the other columns are the largest cell's. χ is from the net moment's mean square with nothing subtracted, so in a cell with a net moment it grows with the cell
T (K)  m, 432 spins  m, 1800 spins  m, 4704 spins  C (k_B a spin)  χ (μB/T a spin)  net moment / saturation  wavevector
0.209  0.795         0.856          0.778          1.03            0.993            0.007                    0.071 0.571 0
0.277  0.765         0.810          0.778          1.01            1.08             0.009                    0.071 0.571 0
0.367  0.717         0.741          0.679          1.04            1.15             0.010                    0.071 0.571 0
0.487  0.614         0.611          0.598          1.00            1.08             0.012                    0.071 0.571 0
0.647  0.476         0.385          0.319          1.43            1.27             0.014                    0.071 0.571 0
0.859  0.318         0.196          0.131          1.09            1.31             0.017                    0.071 0.571 0
1.14   0.253         0.140          0.096          1.02            1.13             0.018                    0.071 0.643 0
1.51   0.216         0.119          0.078          0.62            0.817            0.018                    0.071 0.571 0

Peaks in that Monte Carlo, polymorph S51
spins  peak of m's variance (K)  maximum of smoothed C (K)  its height (k_B a spin)
432    0.61                      0.562                      1.22
1800   0.52                      0.694                      1.27
4704   0.65                      0.647                      1.32
peak of m's variance for 8 sets of couplings drawn from the fit's errors, each cooled through half as many temperatures, 432 spins (K): 0.72, 0.75, 0.63, 0.73, 0.35, 0.47, 0.64, 0.47
their standard deviation (K): 0.15
m at the lowest temperature (0.11 K), from the smallest cell to the largest: 0.897, 0.918, 0.820
the largest cell's strongest wavevector at the 26 temperatures below the peak: 0.071 0.571 0 at 26
its highest m there: 0.824

The lowest order after its own relaxation in r²SCAN+U+D4, polymorph S51. A supercell has its own k-mesh, so this energy doesn't compare with the primitive cell's
state         atoms  volume (Å³ an atom)  space group  E (eV)        gap (eV)  moments (μB)
lowest order  56     13.836               P1           -72224.51902  0.245     O -1.03,+0.55,+0.58,+1.03,-0.55,-0.58 Cr -2.39,+1.80,+2.39,-1.80


Our DFT code, the lowest of the runs with spin–orbit coupling, polymorph S51. Fully relativistic potentials give this energy a zero of its own.
  R²SCAN+U gives a shell that isn't half full too little orbital moment, in an f shell by several times, so its orbital and total
  moments here are unreliable
Magnetization: |M| = 0.0000 μB,  M = (-0.0000, -0.0000, -0.0000) μB
E sigma→0 (E₀):  -72202.526872 eV
--- Hubbard shell moments (per corrected site; Tr N in electrons; μ in μ_B) ---
  shell 0 (Cr): Tr N=3.9554  μ_S=(-1.2515, +2.2202, +1.1918)  μ_L=(+0.0124, -0.0236, -0.0131)  μ=(-1.2391, +2.1966, +1.1788)
  shell 1 (Cr): Tr N=3.9828  μ_S=(+1.0399, -1.8445, -0.9902)  μ_L=(-0.0140, +0.0218, +0.0129)  μ=(+1.0258, -1.8227, -0.9773)
  shell 2 (Cr): Tr N=3.9554  μ_S=(+1.2515, -2.2202, -1.1918)  μ_L=(-0.0124, +0.0236, +0.0131)  μ=(+1.2391, -2.1966, -1.1788)
  shell 3 (Cr): Tr N=3.9828  μ_S=(-1.0399, +1.8445, +0.9902)  μ_L=(+0.0140, -0.0218, -0.0129)  μ=(-1.0258, +1.8227, +0.9773)



Our DFT code, high-frequency dielectric tensor by linear response in HSE06, polymorph S51, and the hybrid's share of exact exchange
  2.131   -0.033    0.011
 -0.033    2.181    0.044
  0.011    0.044    2.157
3 / trace = 3 / 6.469 = 0.464
Our DFT code warned that the k-mesh looks too coarse for this response.


The lowest order's own cell after that relaxation, and its moments over 0.3 μB, polymorph S51
a =  -5.9276   0.0625   0.0138  (Å; length 5.928)
b =   0.2298   3.3263 -10.2523  (Å; length 10.781)
c =  -1.6217 -12.4576  -0.0799  (Å; length 12.563)
element  fractional position   moment (μB)
O        0.8704 0.7379 0.1937  -1.67
O        0.8159 0.2809 0.4162  +0.55
O        0.8399 0.3929 0.4343  +0.58
Cr       0.3339 0.2713 0.2050  -2.40
Cr       0.6652 0.8622 0.3108  +2.33
O        0.3704 0.7379 0.6937  +1.67
O        0.3158 0.2809 0.9163  -0.55
O        0.3397 0.3929 0.9343  -0.58
Cr       0.8338 0.2713 0.7050  +2.40
Cr       0.1652 0.8622 0.8108  -2.33
